# Powder patterns and thermal motion: SrVPo3, polymorph S27

DFT here is VASP in r²SCAN+rVV10.

The nominal charges in SrVPo3 are Sr +2, V +4 and Po -2.

Conventional cell of polymorph S27 at 300 K, from DFT's static cell and PET-MAD's expansion by zero-point and thermal motion together
| Space group | a (Å) | b | c | α (°) | β | γ |
| --- | --- | --- | --- | --- | --- | --- |
| P1 | 6.894 | 7.138 | 14.640 | 104.5 | 90.7 | 92.2 |

Its highest X-ray peaks from 2θ = 3.1° to 70°, simulated for a wavelength of 1.5406 Å and lines 0.12° wide, each given by the reflection that adds the most at its top, and how far PET-MAD's own cell would shift that
| h k l | d (Å) | 2θ (°) | Peak's height (highest = 100) | Shift in 2θ (°) |
| --- | --- | --- | --- | --- |
| 0 0 1 | 14.167 | 6.23 | 49 | 0.10 |
| 0 0 4 | 3.542 | 25.12 | 100 | 0.41 |
| 0 2 0 | 3.452 | 25.79 | 29 | 0.19 |
| 2 0 −1 | 3.364 | 26.48 | 29 | 0.13 |
| 1 −2 3 | 2.927 | 30.52 | 30 | 0.06 |
| 1 2 1 | 2.835 | 31.53 | 33 | 0.16 |

Mean square displacements in S27 at 300 K, in PET-MAD (Å²)
| V | Sr | Po |
| --- | --- | --- |
| 0.0146 | 0.0212 | 0.0167 |

Limits and warnings
Texture, absorption, anomalous scattering and diffuse scattering are left out.
In S27 50% of the rms force at 600 K isn't harmonic, so its values at that temperature and above are rough.
For V in S27 42% of the rms force isn't harmonic at 300 K, so that element's motion is rough from there.
No separate long-range electric term is added to the phonons, so the splitting of longitudinal from transverse optical modes is missing at Γ and rough near it.
No neutron scattering length is tabulated for Po in pymatgen, so there is no neutron pattern.

Potential
The potential here is PET-MAD (pet-mad-s v1.6.0), an open one that learned r²SCAN and covers these elements. It has no spin–orbit coupling, and no bar covers that. Po is given a mass of 208.98, and the heat and damage of radioactive decay are left out.


DFT did not finish relaxing S27, so its peaks' angles, and their shifts in PET-MAD's cell, are for a cell that isn't at DFT's
  minimum.